# HSE06 under pressure for S4: Sr2HSN

Its self-consistent runs, the preliminary ones and those for corrections included. Energies and band edges depend on the cutoff and k-points, and different programs and functionals share no zero. A gap that is reported also takes in k-points off these meshes
| Program | Functional | Cutoff (eV) | Cell | Å³/atom | k-points | Energy (eV) | Band edges on its mesh (eV) | Pressure (GPa) | Largest force (eV/Å) |
| --- | --- | --- | --- | --- | --- | --- | --- | --- | --- |
| Our DFT code | r2scan+rvv10 | 500 | Sr4N2H2S2 | 19.283 | 45 | −16840.87633 | 6.2526 9.1291 | −0.207 | 0.0010 |
| Our DFT code | r2scan+rvv10 | 500 | Sr4N2H2S2 | 19.477 | 45 | −16840.87092 | 6.1709 9.0333 | −0.755 | 0.0008 |
| Our DFT code | r2scan+rvv10 | 500 | Sr4N2H2S2 | 19.477 | 45 | −16840.86647 | 6.1445 9.0326 | −0.784 | 0.0007 |
| Our DFT code | r2scan+rvv10 | 500 | Sr4N2H2S2 | 19.477 | 45 | −16840.86556 | 6.1514 9.0590 | −0.684 | 0.0015 |
| Our DFT code | r2scan+rvv10 | 500 | Sr4N2H2S2 | 18.901 | 45 | −16840.86852 | 6.4562 9.3009 | 0.923 | 0.0007 |
| Our DFT code | r2scan+rvv10 | 500 | Sr4N2H2S2 | 19.673 | 45 | −16840.85800 | 6.0541 8.9595 | −1.243 | 0.0004 |
| Our DFT code | hse06 | 500 | Sr4N2H2S2 | 19.283 | 22 | −16805.03777 | 5.7810 9.3403 |  |  |
| Our DFT code | r2scan+rvv10 | 500 | Sr4N2H2S2 | 18.901 | 16 | −16840.86784 | 6.4563 9.3009 |  |  |
| Our DFT code | r2scan+rvv10 | 500 | Sr4N2H2S2 | 19.283 | 16 | −16840.87564 | 6.2527 9.1290 |  |  |
| Our DFT code | r2scan+rvv10 | 500 | Sr4N2H2S2 | 19.673 | 16 | −16840.85734 | 6.0542 8.9594 |  |  |
| Our DFT code | hse06 | 500 | Sr4N2H2S2 | 18.901 | 22 | −16805.01561 | 5.9813 9.5057 |  |  |
| Our DFT code | hse06 | 500 | Sr4N2H2S2 | 19.283 | 22 | −16805.03882 | 5.7798 9.3356 |  |  |
| Our DFT code | hse06 | 500 | Sr4N2H2S2 | 19.673 | 22 | −16805.03642 | 5.5832 9.1676 |  |  |
